# Thermal expansion and heat capacity: Na8Li7Ga7Cu8Br30, polymorph F1

The nominal charges in Na8Li7Ga7Cu8Br30 are Na +1, Li +1, Ga +1, Cu +1 and Br -1.

Thermal expansion and heat capacity of polymorph F1, from harmonic phonons in the learned potential
Polymorph F1 is an ensemble of orderings, and the values are those of ordering F1-1 (P1, 60 atoms) alone. It stands for 72% of the weight at 300 K, which is its own and that of any other orderings that weren't calculated and are assigned to it. It is periodic, so disorder among the sites isn't included.
| At 300 K | Value | Error bar | The bar covers |
| --- | --- | --- | --- |
| Volume expansion, first order (10⁻⁶/K) | 90.0 | ±17.5 | supercell, mesh and strain; the two theories |
| Volume expansion, quasi-harmonic over volume (10⁻⁶/K) | 107.4 | ±17.4 | the two theories; the fit's range |
| Grüneisen parameter, αBV/Cv | 1.10 | ±0.21 | supercell, mesh and strain; the two theories |
| Cp (J/(K mol of atoms)) | 24.78 | ±0.28 | supercell, mesh and strain; the expansion's bar |
| Vibrational entropy (J/(K mol of atoms)) | 44.33 | ±0.01 | supercell, mesh and strain |
| Static bulk modulus (GPa) | 19.7 | ±0.1 | supercell, mesh and strain |
| Bulk modulus, quasi-harmonic over volume (GPa) | 16.5 | ±0.2 | the fit's range |
| Cp (J/(g K)) | 0.410 | ±0.005 | supercell, mesh and strain; the expansion's bar |
| Debye temperature of the hot limit, from the mean square frequency (K) | 260 | not calculated | nothing |

Linear expansion of F1 at 300 K, to first order (10⁻⁶/K)
| Run | Along a | Along b | Along c | Least principal value | Middle | Greatest |
| --- | --- | --- | --- | --- | --- | --- |
| Main | 24.3 | 30.6 | 34.9 | 20.7 | 31.1 | 38.3 |
| Repeated with other settings | 22.2 | 31.3 | 37.4 | 16.6 | 31.9 | 44.1 |

Against temperature
| T (K) | Volume expansion, first order (10⁻⁶/K) | Volume expansion, quasi-harmonic over volume (10⁻⁶/K) | Cp, first order (J/(g K)) | Bulk modulus, quasi-harmonic over volume (GPa) |
| --- | --- | --- | --- | --- |
| 100 | 72.9 | 80.5 | 0.321 | 18.6 |
| 200 | 86.6 | 98.9 | 0.389 | 17.5 |
| 300 | 90.0 | 107.4 | 0.410 | 16.5 |
| 400 | 91.3 | 114.2 | 0.421 | 15.5 |
| 600 | 92.3 | 127.9 | 0.434 | 13.6 |

Sources of the error bar on the first-order volume expansion of F1, added in quadrature
| Source | Arithmetic | Change (10⁻⁶/K) |
| --- | --- | --- |
| supercell, mesh and strain | 92.52 − 90.05 | 2.47 |
| the two theories | 107.38 − 90.05 | 17.33 |

Limits and warnings
No bar covers anharmonicity beyond the quasi-harmonic level or the functional's error.
For these phonons DFT's structure of F1 was relaxed afresh in the learned potential, which changed it by 1.3% in volume and up to 0.50 Å in an atom's place. The phonons are those of the result, which can differ from the search's structure too.
In F1 48% of the rms force at 300 K isn't harmonic, so its values at that temperature and above are rough.
No separate long-range electric term is added to the phonons, so the splitting of longitudinal from transverse optical modes is missing at Γ and rough near it.
Values above room temperature assume that the phase survives.

Wall time and hardware
The relaxation and the phonons at rest, under strain and at each volume, with their tests, in the learned potential, for F1 (60 atoms in the cell): 208 s on one H100 and 20 CPU cores, both shared with up to five other calculations.
